# Local structure and the atoms' vibrations: MnSnN6O18, polymorph S5

The nominal charges in MnSnN6O18 are Mn +4, Sn +2, N +5 and O -2.

Local structure and the atoms' vibrations of polymorph S5: near contacts, from the learned potential's harmonic phonons
| Pair | Contacts in the primitive cell | Mean length (Å) | Static variance (Å²) | Thermal σ² at 20 K (Å²) | At 300 K | Range of lengths (Å) | Range of σ² at 300 K |
| --- | --- | --- | --- | --- | --- | --- | --- |
| N–O | 18 | 1.253 | 0.0022 | 0.0017 | 0.0018 | 1.199 to 1.322 | 0.0015 to 0.0022 |
| Mn–O | 6 | 2.192 | 0.0014 | 0.0040 | 0.0082 | 2.164 to 2.244 | 0.0067 to 0.0109 |
| Sn–O | 6 | 2.069 | 0.0000 | 0.0023 | 0.0032 | 2.067 to 2.072 | 0.0031 to 0.0032 |

The atoms' vibrations in S5, where β is the reduced partition function ratio for a nominal isotope one unit heavier than the element's mean mass
| Element | Kinetic energy at 300 K (meV) | Mean force constant (N/m) | 1000 ln β per mass unit at 300 K | At 600 K |
| --- | --- | --- | --- | --- |
| N | 95.01 | 962 | 144.94 | 47.86 |
| O | 61.95 | 403 | 52.73 | 16.23 |
| Mn | 41.54 | 126 | 1.91 | 0.49 |
| Sn | 42.74 | 402 | 1.28 | 0.34 |

Limits and warnings
The motion is harmonic, so the peaks are symmetric. These values have no error bar of their own.
With the force constants interpolated between the supercell's own wave vectors, S5 has imaginary modes down to 0.14i THz, which are left out of any sum that meets them. At q = (1/8, 0, 1/8) in the conventional cell's reciprocal axes, interpolation gives 0.14i THz, and a supercell that holds that wave vector gives 0.20 THz. So that mode is an artefact of the interpolation.
The potential has no spins, so magnetic order, its heat capacity and its coupling to the lattice are left out.
In S5 52% of the rms force at 600 K isn't harmonic, so its values at that temperature and above are rough.
For O in S5 46% of the rms force isn't harmonic at 300 K, so that element's motion is rough from there.
No separate long-range electric term is added to the phonons, so the splitting of longitudinal from transverse optical modes is missing at Γ and rough near it.

Wall time and hardware
The phonons, the pair distributions and the neutron spectra together, in the learned potential, for S5 (26 atoms in the cell): 46 s on one H100 and 20 CPU cores, both shared with up to five other calculations.
